# Local structure and the atoms' vibrations: MnAsTe4F, polymorph S10

The nominal charges in MnAsTe4F are Mn +4, As +5, Te -2 and F -1.

Local structure and the atoms' vibrations of polymorph S10: near contacts, from the learned potential's harmonic phonons
| Pair | Contacts in the primitive cell | Mean length (Å) | Static variance (Å²) | Thermal σ² at 20 K (Å²) | At 300 K | Range of lengths (Å) | Range of σ² at 300 K |
| --- | --- | --- | --- | --- | --- | --- | --- |
| F–F | 2 | 2.594 | 0.0000 | 0.0052 | 0.0094 | 2.594 to 2.594 | 0.0094 to 0.0094 |
| Mn–F | 6 | 2.133 | 0.0000 | 0.0041 | 0.0076 | 2.126 to 2.139 | 0.0075 to 0.0078 |
| Te–F from 3.13 Å | 2 | 3.133 | 0.0000 | 0.0047 | 0.0142 | 3.133 to 3.133 | 0.0142 to 0.0142 |
| Te–F from 3.42 Å | 10 | 3.528 | 0.0044 | 0.0063 | 0.0224 | 3.423 to 3.597 | 0.0200 to 0.0257 |
| Te–F from 3.90 Å | 2 | 3.903 | 0.0000 | 0.0065 | 0.0250 | 3.903 to 3.903 | 0.0250 to 0.0250 |
| Te–F from 4.11 Å | 2 | 4.109 | 0.0000 | 0.0072 | 0.0302 | 4.109 to 4.109 | 0.0302 to 0.0302 |
| Mn–Te from 2.88 Å | 6 | 2.941 | 0.0018 | 0.0033 | 0.0124 | 2.883 to 2.984 | 0.0111 to 0.0137 |
| Mn–Te from 3.58 Å | 2 | 3.577 | 0.0000 | 0.0042 | 0.0220 | 3.577 to 3.577 | 0.0220 to 0.0220 |
| Te–As from 2.68 Å | 6 | 2.711 | 0.0006 | 0.0024 | 0.0079 | 2.683 to 2.744 | 0.0057 to 0.0106 |
| Te–As from 3.03 Å | 4 | 3.106 | 0.0059 | 0.0037 | 0.0188 | 3.029 to 3.183 | 0.0183 to 0.0192 |
| Te–As from 3.40 Å | 2 | 3.405 | 0.0000 | 0.0043 | 0.0258 | 3.405 to 3.405 | 0.0258 to 0.0258 |
| Te–Te from 2.88 Å | 8 | 3.038 | 0.0166 | 0.0032 | 0.0196 | 2.875 to 3.196 | 0.0094 to 0.0306 |
| Te–Te from 3.42 Å | 2 | 3.417 | 0.0000 | 0.0033 | 0.0200 | 3.417 to 3.417 | 0.0200 to 0.0200 |

The atoms' vibrations in S10, where β is the reduced partition function ratio for a nominal isotope one unit heavier than the element's mean mass
| Element | Kinetic energy at 300 K (meV) | Mean force constant (N/m) | 1000 ln β per mass unit at 300 K | At 600 K |
| --- | --- | --- | --- | --- |
| F | 44.29 | 86 | 10.66 | 2.75 |
| Mn | 40.95 | 97 | 1.51 | 0.38 |
| As | 40.21 | 86 | 0.73 | 0.18 |
| Te | 39.48 | 71 | 0.21 | 0.05 |

Limits and warnings
The motion is harmonic, so the peaks are symmetric. These values have no error bar of their own. In a shaken cell the potential's harmonic forces are 0.98 times r²SCAN+rVV10's (with parallel spins, and U = 1.90 eV on Mn, from the calculation of U), and σ² goes as the inverse square root of that ratio when cold and as its inverse when hot.
With the force constants interpolated between the supercell's own wave vectors, S10 has imaginary modes down to 0.46i THz, which are left out of any sum that meets them. At q = (−1/2, 0, 0) in the conventional cell's reciprocal axes, interpolation gives 0.45i THz, and a supercell that holds that wave vector gives 0.74 THz. So that mode is an artefact of the interpolation. False softness tends to overstate the atoms' thermal motion, and makes other values that hang on the lowest modes less sure.
The potential has no spins, so magnetic order, its heat capacity and its coupling to the lattice are left out.
In S10 53% of the rms force at 600 K isn't harmonic, so its values at that temperature and above are rough.
No separate long-range electric term is added to the phonons, so the splitting of longitudinal from transverse optical modes is missing at Γ and rough near it.
A shell ends at the widest gap in its distances that begins within 1.35 times the shortest. For loose contacts a small change of structure can move that end far, so their counts and means can't be compared between polymorphs. The F–F contacts stop at 2.594 Å, and the next is at 4.117 Å. The Te–F contacts stop at 4.109 Å, and the next is at 4.785 Å.

Wall time and hardware
The phonons, the pair distributions and the neutron spectra together, in the learned potential, for S10 (14 atoms in the cell): 6 s on one H100 and 20 CPU cores, both shared with up to five other calculations.
